# Ordering by a cluster expansion and Monte Carlo: DyZnBi2Cl11

DFT here is VASP in r²SCAN+rVV10.

## The cells

The lattice of DyZnBi2Cl11 (F1), in its primitive cell (Å, degrees and fractional coordinates), with the shared sites' fillings Dy 0.333, Bi 0.667
P1; a 3.878, b 20.533, c 20.628, α 108.6, β 90.1, γ 90.1
Cl 0.100 0.788 0.277
Cl 0.100 0.354 0.413
Cl 0.618 0.126 0.453
Cl 0.593 0.423 0.574
Cl 0.096 0.882 0.187
Cl 0.599 0.113 0.168
Cl 0.111 0.970 0.370
Cl 0.586 0.199 0.632
Cl 0.116 0.173 0.336
Cl 0.601 0.018 0.261
Cl 0.115 0.265 0.520
Dy/Bi 0.035 0.113 0.561
Dy/Bi 0.664 0.244 0.421
Dy/Bi 0.042 0.007 0.156
Dy/Bi 0.646 0.893 0.292
Cl 0.103 0.533 0.526
Cl 0.079 0.081 0.682
Cl 0.585 0.807 0.760
Cl 0.596 0.675 0.320
Cl 0.102 0.626 0.431
Cl 0.605 0.857 0.413
Cl 0.115 0.717 0.614
Cl 0.078 0.972 0.804
Cl 0.583 0.015 0.534
Cl 0.608 0.763 0.504
Cl 0.569 0.916 0.646
Zn 0.086 0.863 0.809
Zn 0.069 0.974 0.691
Dy/Bi 0.055 0.752 0.400
Dy/Bi 0.665 0.638 0.537
Cl 0.100 0.285 0.780
Cl 0.091 0.857 0.920
Cl 0.593 0.577 0.991
Cl 0.587 0.928 0.077
Cl 0.097 0.377 0.685
Cl 0.609 0.607 0.663
Cl 0.106 0.467 0.864
Cl 0.095 0.622 0.146
Cl 0.592 0.692 0.872
Cl 0.602 0.513 0.756
Cl 0.096 0.742 0.033
Zn 0.094 0.632 0.038
Zn 0.093 0.747 0.922
Dy/Bi 0.052 0.502 0.652
Dy/Bi 0.636 0.388 0.789
Cl 0.093 0.039 0.031
Cl 0.117 0.529 0.254
Cl 0.601 0.285 0.275
Cl 0.594 0.178 0.829
Cl 0.100 0.133 0.939
Cl 0.602 0.360 0.914
Cl 0.107 0.225 0.122
Cl 0.600 0.469 0.364
Cl 0.117 0.446 0.067
Cl 0.603 0.270 0.010
Cl 0.620 0.390 0.183
Dy/Bi 0.060 0.384 0.295
Dy/Bi 0.663 0.510 0.157
Dy/Bi 0.097 0.255 0.905
Dy/Bi 0.649 0.146 0.044

The last line of VASP's OSZICAR on the fine mesh, in eV for the primitive cell
F1-1, 60 atoms: 1 F= -.97375147E+03 E0= -.97375147E+03  d E =-.163350E-81
O2, 60 atoms: 1 F= -.97374143E+03 E0= -.97374143E+03  d E =-.607557E-97
O3, 60 atoms: 1 F= -.97373838E+03 E0= -.97373838E+03  d E =-.931656E-74
O4, 60 atoms: 1 F= -.97373394E+03 E0= -.97373394E+03  d E =-.533644E-85
O5, 60 atoms: 1 F= -.97373092E+03 E0= -.97373092E+03  d E =-.148313E-70
O6, 60 atoms: 1 F= -.97372986E+03 E0= -.97372986E+03  d E =-.428887E-90
O7, 60 atoms: 1 F= -.97372756E+03 E0= -.97372756E+03  d E =-.843411E-92
O8, 60 atoms: 1 F= -.97372677E+03 E0= -.97372677E+03  d E =-.938621E-80
O9, 60 atoms: 1 F= -.97372585E+03 E0= -.97372585E+03  d E =-.233903E-96
F1-39, 60 atoms: 1 F= -.97371547E+03 E0= -.97371547E+03  d E =-.274806-100
O11, 60 atoms: 1 F= -.97370427E+03 E0= -.97370427E+03  d E =-.401112E-91
O12, 60 atoms: 1 F= -.97349877E+03 E0= -.97349877E+03  d E =-.170898E-53
F1-200, 60 atoms: 1 F= -.97346234E+03 E0= -.97346234E+03  d E =-.624536E-80
F1-154, 60 atoms: 1 F= -.97345241E+03 E0= -.97345241E+03  d E =-.125480E-31
F1-SQS, 60 atoms: 1 F= -.97342836E+03 E0= -.97342836E+03  d E =-.160328-102

Orderings in DFT, in meV per atom from the lowest. Those without an earlier name are named O with their rank
| Ordering | Atoms | Space group | Volume (Å³/atom) | Gap in r²SCAN+rVV10 (eV) | DFT | Predicted with it left out |
| --- | --- | --- | --- | --- | --- | --- |
| F1-1 | 60 | P1 | 26.00 | 3.398 | 0.00 | 0.00 |
| O2 | 60 | P1 | 25.97 | 3.388 | 0.17 | 0.22 |
| O3 | 60 | P1 | 25.98 | 3.356 | 0.22 | 0.23 |
| O4 | 60 | P1 | 25.99 | 3.462 | 0.29 | 0.05 |
| O5 | 60 | P1 | 25.99 | 3.390 | 0.34 | 0.37 |
| O6 | 60 | P1 | 26.00 | 3.387 | 0.36 | 0.54 |
| O7 | 60 | P1 | 26.01 | 3.442 | 0.40 | 0.46 |
| O8 | 60 | P1 | 26.00 | 3.379 | 0.41 | 0.36 |
| O9 | 60 | P1 | 26.02 | 3.425 | 0.43 | 0.42 |
| F1-39 | 60 | P1 | 26.11 | 3.433 | 0.60 | 0.61 |
| O11 | 60 | P1 | 26.06 | 3.412 | 0.79 | 0.80 |
| O12 | 60 | P1 | 25.90 | 3.156 | 4.21 | 4.00 |
| F1-200 | 60 | P1 | 25.89 | 3.197 | 4.82 | 5.08 |
| F1-154 | 60 | P1 | 25.93 | 3.060 | 4.98 | 4.81 |
| F1-SQS | 60 | P1 | 25.99 | 3.407 | 5.39 | 5.46 |

## The lowest new orderings as DFT relaxed them

## Every temperature

Canonical Monte Carlo (mchammer), cooling 16 boxes of 18×4×2 cells with 1728 shared sites, for about 136 kept sweeps at each temperature. Energies are from the lowest ordering in DFT, and ± is the standard error over the boxes. Vibrations are left out. The random limit has 3.35 meV per atom (± 0.15 over refits, in its height over the lowest ordering's fitted energy), and an entropy of 0.1273 k per atom, from which the rest is integrated. Its error grows on cooling, and can take it below zero
| T (K) | Energy (meV/atom) | Heat capacity (k per shared site) | Entropy (k/atom) | Free energy (meV/atom) |
| --- | --- | --- | --- | --- |
| 40000 | 3.30 ± 0.01 | 0.000 ± 0.000 | 0.1273 | −435.48 |
| 16000 | 3.01 ± 0.01 | 0.002 ± 0.000 | 0.1271 | −172.30 |
| 9000 | 2.68 ± 0.00 | 0.005 ± 0.000 | 0.1268 | −95.67 |
| 6000 | 2.32 ± 0.01 | 0.010 ± 0.000 | 0.1262 | −62.95 |
| 4000 | 1.83 ± 0.01 | 0.019 ± 0.001 | 0.1251 | −41.28 |
| 3000 | 1.41 ± 0.01 | 0.032 ± 0.001 | 0.1236 | −30.55 |
| 2400 | 1.05 ± 0.01 | 0.043 ± 0.002 | 0.1220 | −24.19 |
| 2000 | 0.72 ± 0.00 | 0.055 ± 0.002 | 0.1203 | −20.01 |
| 1700 | 0.40 ± 0.01 | 0.062 ± 0.002 | 0.1183 | −16.93 |
| 1450 | 0.10 ± 0.01 | 0.075 ± 0.003 | 0.1161 | −14.40 |
| 1200 | −0.28 ± 0.00 | 0.096 ± 0.003 | 0.1127 | −11.93 |
| 1050 | −0.54 ± 0.00 | 0.108 ± 0.003 | 0.1100 | −10.49 |
| 900 | −0.83 ± 0.00 | 0.125 ± 0.005 | 0.1065 | −9.09 |
| 780 | −1.09 ± 0.00 | 0.129 ± 0.004 | 0.1030 | −8.01 |
| 680 | −1.31 ± 0.00 | 0.132 ± 0.005 | 0.0993 | −7.13 |
| 600 | −1.50 ± 0.00 | 0.126 ± 0.006 | 0.0960 | −6.46 |
| 520 | −1.68 ± 0.00 | 0.126 ± 0.004 | 0.0922 | −5.81 |
| 450 | −1.84 ± 0.00 | 0.130 ± 0.004 | 0.0883 | −5.27 |
| 390 | −1.98 ± 0.00 | 0.126 ± 0.004 | 0.0845 | −4.82 |
| 340 | −2.09 ± 0.00 | 0.143 ± 0.004 | 0.0810 | −4.46 |
| 300 | −2.19 ± 0.00 | 0.162 ± 0.005 | 0.0773 | −4.19 |
| 260 | −2.31 ± 0.00 | 0.193 ± 0.006 | 0.0724 | −3.93 |
| 225 | −2.44 ± 0.00 | 0.254 ± 0.008 | 0.0659 | −3.72 |
| 214 | −2.49 ± 0.00 | 0.281 ± 0.010 | 0.0635 | −3.66 |
| 205 | −2.53 ± 0.00 | 0.304 ± 0.008 | 0.0610 | −3.61 |
| 195 | −2.59 ± 0.00 | 0.336 ± 0.010 | 0.0578 | −3.56 |
| 188 | −2.63 ± 0.00 | 0.392 ± 0.012 | 0.0551 | −3.53 |
| 179 | −2.70 ± 0.00 | 0.423 ± 0.013 | 0.0510 | −3.48 |
| 170 | −2.77 ± 0.00 | 0.441 ± 0.021 | 0.0464 | −3.45 |
| 162 | −2.84 ± 0.00 | 0.429 ± 0.017 | 0.0412 | −3.42 |
| 154 | −2.91 ± 0.00 | 0.491 ± 0.026 | 0.0357 | −3.39 |
| 145 | −2.99 ± 0.00 | 0.453 ± 0.039 | 0.0298 | −3.36 |
| 137 | −3.07 ± 0.00 | 0.357 ± 0.040 | 0.0236 | −3.35 |
| 125 | −3.13 ± 0.01 | 0.234 ± 0.029 | 0.0180 | −3.32 |
| 105 | −3.21 ± 0.00 | 0.091 ± 0.018 | 0.0097 | −3.30 |
| 90 | −3.24 ± 0.00 | 0.040 ± 0.007 | 0.0058 | −3.29 |
| 75 | −3.26 ± 0.00 | 0.016 ± 0.003 | 0.0037 | −3.28 |
| 62 | −3.26 ± 0.00 | 0.004 ± 0.002 | 0.0027 | −3.28 |
| 50 | −3.27 ± 0.00 | 0.011 ± 0.004 | 0.0016 | −3.28 |
| 40 | −3.27 ± 0.00 | 0.006 ± 0.004 | 0.0009 | −3.28 |

Order of Dy/Bi in those boxes. α is the Warren–Cowley parameter of a shell, with its number of neighbours: negative where unlike neighbours are commoner than by chance. The strongest wave's share of the occupations' variance, and the correlation beyond a quarter of the box along each axis (a root mean square), are near 0 without long-range order. Both leave out the order that comes from each element's preference for kinds of site, which the next table has, so they are also 0 in a crystal that is fully ordered in that way
| T (K) | α at 3.88 Å (2) | α at 4.49 Å (1.33) | α at 4.75 Å (1.83) | α at 5.01 Å (0.333) | α at 5.16 Å (0.167) | Strongest wave | Far along a | Far along b | Far along c |
| --- | --- | --- | --- | --- | --- | --- | --- | --- | --- |
| 40000 | −0.006 | −0.008 | 0.002 | 0.016 | 0.014 | 0.025 | 0.03 | 0.03 | 0.03 |
| 16000 | −0.012 | −0.019 | −0.003 | 0.040 | 0.035 | 0.025 | 0.03 | 0.03 | 0.03 |
| 9000 | −0.015 | −0.033 | −0.002 | 0.082 | 0.068 | 0.025 | 0.03 | 0.03 | 0.03 |
| 6000 | −0.016 | −0.047 | 0.000 | 0.124 | 0.106 | 0.025 | 0.03 | 0.03 | 0.03 |
| 4000 | −0.018 | −0.065 | 0.005 | 0.191 | 0.162 | 0.025 | 0.03 | 0.03 | 0.03 |
| 3000 | −0.013 | −0.081 | 0.010 | 0.262 | 0.220 | 0.025 | 0.03 | 0.03 | 0.03 |
| 2400 | −0.010 | −0.093 | 0.021 | 0.322 | 0.279 | 0.025 | 0.03 | 0.03 | 0.03 |
| 2000 | −0.002 | −0.104 | 0.029 | 0.386 | 0.335 | 0.025 | 0.02 | 0.03 | 0.03 |
| 1700 | 0.003 | −0.109 | 0.042 | 0.450 | 0.387 | 0.025 | 0.02 | 0.03 | 0.03 |
| 1450 | 0.014 | −0.122 | 0.052 | 0.513 | 0.460 | 0.025 | 0.02 | 0.03 | 0.03 |
| 1200 | 0.023 | −0.131 | 0.070 | 0.598 | 0.537 | 0.025 | 0.02 | 0.03 | 0.03 |
| 1050 | 0.030 | −0.137 | 0.086 | 0.655 | 0.594 | 0.025 | 0.02 | 0.02 | 0.03 |
| 900 | 0.040 | −0.145 | 0.106 | 0.733 | 0.668 | 0.025 | 0.02 | 0.02 | 0.03 |
| 780 | 0.045 | −0.150 | 0.123 | 0.804 | 0.741 | 0.026 | 0.02 | 0.03 | 0.03 |
| 680 | 0.049 | −0.155 | 0.139 | 0.860 | 0.804 | 0.027 | 0.03 | 0.02 | 0.03 |
| 600 | 0.043 | −0.160 | 0.151 | 0.899 | 0.857 | 0.028 | 0.02 | 0.03 | 0.02 |
| 520 | 0.032 | −0.171 | 0.165 | 0.934 | 0.901 | 0.029 | 0.03 | 0.03 | 0.02 |
| 450 | 0.014 | −0.177 | 0.179 | 0.967 | 0.944 | 0.031 | 0.03 | 0.03 | 0.03 |
| 390 | −0.010 | −0.184 | 0.187 | 0.985 | 0.972 | 0.033 | 0.03 | 0.03 | 0.03 |
| 340 | −0.039 | −0.193 | 0.195 | 0.993 | 0.985 | 0.037 | 0.03 | 0.03 | 0.03 |
| 300 | −0.073 | −0.208 | 0.208 | 0.997 | 0.993 | 0.040 | 0.03 | 0.03 | 0.03 |
| 260 | −0.115 | −0.228 | 0.222 | 0.999 | 0.998 | 0.046 | 0.04 | 0.03 | 0.03 |
| 225 | −0.168 | −0.252 | 0.242 | 1.000 | 0.999 | 0.058 | 0.05 | 0.04 | 0.04 |
| 214 | −0.185 | −0.258 | 0.247 | 1.000 | 0.999 | 0.062 | 0.06 | 0.04 | 0.04 |
| 205 | −0.202 | −0.267 | 0.255 | 1.000 | 1.000 | 0.068 | 0.08 | 0.04 | 0.05 |
| 195 | −0.224 | −0.282 | 0.268 | 1.000 | 1.000 | 0.078 | 0.10 | 0.05 | 0.05 |
| 188 | −0.241 | −0.291 | 0.275 | 1.000 | 1.000 | 0.087 | 0.12 | 0.06 | 0.06 |
| 179 | −0.267 | −0.306 | 0.289 | 1.000 | 1.000 | 0.104 | 0.17 | 0.06 | 0.07 |
| 170 | −0.293 | −0.323 | 0.305 | 1.000 | 1.000 | 0.126 | 0.22 | 0.08 | 0.07 |
| 162 | −0.321 | −0.332 | 0.315 | 1.000 | 1.000 | 0.158 | 0.29 | 0.09 | 0.11 |
| 154 | −0.349 | −0.354 | 0.334 | 1.000 | 1.000 | 0.173 | 0.37 | 0.11 | 0.11 |
| 145 | −0.378 | −0.373 | 0.352 | 1.000 | 1.000 | 0.218 | 0.45 | 0.13 | 0.17 |
| 137 | −0.408 | −0.388 | 0.367 | 1.000 | 1.000 | 0.228 | 0.53 | 0.16 | 0.15 |
| 125 | −0.434 | −0.386 | 0.368 | 1.000 | 1.000 | 0.267 | 0.59 | 0.19 | 0.17 |
| 105 | −0.468 | −0.419 | 0.394 | 1.000 | 1.000 | 0.307 | 0.67 | 0.22 | 0.20 |
| 90 | −0.483 | −0.423 | 0.398 | 1.000 | 1.000 | 0.310 | 0.70 | 0.22 | 0.20 |
| 75 | −0.490 | −0.428 | 0.402 | 1.000 | 1.000 | 0.313 | 0.72 | 0.22 | 0.20 |
| 62 | −0.493 | −0.431 | 0.404 | 1.000 | 1.000 | 0.314 | 0.73 | 0.22 | 0.20 |
| 50 | −0.496 | −0.427 | 0.402 | 1.000 | 1.000 | 0.316 | 0.74 | 0.22 | 0.20 |
| 40 | −0.497 | −0.427 | 0.401 | 1.000 | 1.000 | 0.318 | 0.74 | 0.22 | 0.20 |

The three sizes side by side, as 6×2×2 / 12×2×2 / 18×4×2 cells, with about 2472 / 875 / 136 kept sweeps at each temperature. A larger box whose energy stays above a smaller one's may have fallen out of equilibrium, and its entropy is then too high
| T (K) | Energy (meV/atom) | Heat capacity (k per shared site) | Strongest wave of Dy/Bi |
| --- | --- | --- | --- |
| 40000 | 3.28 / 3.28 / 3.30 | 0.00 / 0.00 / 0.00 | 0.12 / 0.07 / 0.03 |
| 16000 | 3.02 / 3.02 / 3.01 | 0.00 / 0.00 / 0.00 | 0.12 / 0.07 / 0.03 |
| 9000 | 2.67 / 2.67 / 2.68 | 0.00 / 0.00 / 0.00 | 0.12 / 0.07 / 0.03 |
| 6000 | 2.31 / 2.31 / 2.32 | 0.01 / 0.01 / 0.01 | 0.12 / 0.07 / 0.03 |
| 4000 | 1.83 / 1.84 / 1.83 | 0.02 / 0.02 / 0.02 | 0.12 / 0.07 / 0.03 |
| 3000 | 1.40 / 1.41 / 1.41 | 0.03 / 0.03 / 0.03 | 0.12 / 0.07 / 0.02 |
| 2400 | 1.03 / 1.04 / 1.05 | 0.04 / 0.04 / 0.04 | 0.12 / 0.07 / 0.02 |
| 2000 | 0.69 / 0.71 / 0.72 | 0.05 / 0.05 / 0.05 | 0.12 / 0.06 / 0.03 |
| 1700 | 0.40 / 0.40 / 0.40 | 0.07 / 0.06 / 0.06 | 0.11 / 0.07 / 0.03 |
| 1450 | 0.08 / 0.09 / 0.10 | 0.08 / 0.08 / 0.07 | 0.11 / 0.06 / 0.02 |
| 1200 | −0.28 / −0.29 / −0.28 | 0.10 / 0.09 / 0.10 | 0.11 / 0.06 / 0.03 |
| 1050 | −0.55 / −0.54 / −0.54 | 0.11 / 0.10 / 0.11 | 0.11 / 0.06 / 0.03 |
| 900 | −0.84 / −0.84 / −0.83 | 0.12 / 0.12 / 0.13 | 0.11 / 0.06 / 0.03 |
| 780 | −1.11 / −1.09 / −1.09 | 0.13 / 0.13 / 0.13 | 0.11 / 0.07 / 0.03 |
| 680 | −1.33 / −1.32 / −1.31 | 0.14 / 0.13 / 0.13 | 0.11 / 0.07 / 0.03 |
| 600 | −1.51 / −1.51 / −1.50 | 0.13 / 0.13 / 0.13 | 0.11 / 0.07 / 0.03 |
| 520 | −1.70 / −1.69 / −1.68 | 0.13 / 0.13 / 0.13 | 0.11 / 0.07 / 0.03 |
| 450 | −1.86 / −1.85 / −1.84 | 0.13 / 0.13 / 0.13 | 0.11 / 0.07 / 0.03 |
| 390 | −1.99 / −1.98 / −1.98 | 0.13 / 0.13 / 0.13 | 0.12 / 0.08 / 0.03 |
| 340 | −2.11 / −2.09 / −2.09 | 0.15 / 0.14 / 0.14 | 0.12 / 0.08 / 0.04 |
| 300 | −2.23 / −2.19 / −2.19 | 0.18 / 0.16 / 0.16 | 0.13 / 0.09 / 0.04 |
| 260 | −2.36 / −2.31 / −2.31 | 0.24 / 0.20 / 0.19 | 0.15 / 0.09 / 0.05 |
| 225 | −2.53 / −2.45 / −2.44 | 0.30 / 0.26 / 0.25 | 0.18 / 0.11 / 0.06 |
| 214 | −2.58 / −2.50 / −2.49 | 0.32 / 0.30 / 0.28 | 0.19 / 0.12 / 0.06 |
| 205 | −2.63 / −2.55 / −2.53 | 0.36 / 0.32 / 0.30 | 0.21 / 0.13 / 0.07 |
| 195 | −2.70 / −2.61 / −2.59 | 0.37 / 0.37 / 0.34 | 0.22 / 0.14 / 0.08 |
| 188 | −2.74 / −2.66 / −2.63 | 0.40 / 0.43 / 0.39 | 0.23 / 0.16 / 0.09 |
| 179 | −2.80 / −2.73 / −2.70 | 0.42 / 0.44 / 0.42 | 0.25 / 0.18 / 0.10 |
| 170 | −2.88 / −2.80 / −2.77 | 0.43 / 0.49 / 0.44 | 0.27 / 0.21 / 0.13 |
| 162 | −2.93 / −2.86 / −2.84 | 0.40 / 0.50 / 0.43 | 0.28 / 0.24 / 0.16 |
| 154 | −2.98 / −2.95 / −2.91 | 0.35 / 0.51 / 0.49 | 0.31 / 0.29 / 0.17 |
| 145 | −3.03 / −3.01 / −2.99 | 0.35 / 0.46 / 0.45 | 0.31 / 0.33 / 0.22 |
| 137 | −3.08 / −3.07 / −3.07 | 0.31 / 0.35 / 0.36 | 0.36 / 0.31 / 0.23 |
| 125 | −3.14 / −3.14 / −3.13 | 0.27 / 0.29 / 0.23 | 0.33 / 0.39 / 0.27 |
| 105 | −3.23 / −3.23 / −3.21 | 0.14 / 0.17 / 0.09 | 0.38 / 0.45 / 0.31 |
| 90 | −3.26 / −3.26 / −3.24 | 0.06 / 0.07 / 0.04 | 0.38 / 0.46 / 0.31 |
| 75 | −3.26 / −3.27 / −3.26 | 0.02 / 0.03 / 0.02 | 0.40 / 0.47 / 0.31 |
| 62 | −3.27 / −3.28 / −3.26 | 0.00 / 0.00 / 0.00 | 0.43 / 0.48 / 0.31 |
| 50 | −3.27 / −3.28 / −3.27 | 0.00 / 0.00 / 0.01 | 0.43 / 0.48 / 0.32 |
| 40 | −3.27 / −3.28 / −3.27 | 0.00 / 0.00 / 0.01 | 0.43 / 0.48 / 0.32 |
